# Excerpts of the DFT runs: KRbAgSn3F9

Calculated with VASP (r²SCAN+rVV10).

The nominal charges in KRbAgSn3F9 are K +1, Rb +1, Ag +1, Sn +2 and F -1.

VASP, the last line of OSZICAR for every state that had DFT:
polymorph F1, state F1-1, 30 atoms: 1 F= -.35744784E+03 E0= -.35744784E+03  d E =-.112130E-45
    E0 / atoms = -357.44784 / 30 = -11.91493 eV
polymorph F1, state F1-3, 30 atoms: 1 F= -.35743247E+03 E0= -.35743247E+03  d E =-.659048E-63
    E0 / atoms = -357.43247 / 30 = -11.91442 eV
polymorph F1, state F1-4, 30 atoms: 1 F= -.35742246E+03 E0= -.35742246E+03  d E =-.134707E-38
    E0 / atoms = -357.42246 / 30 = -11.91408 eV
polymorph F1, state F1-5, 30 atoms: 1 F= -.35734673E+03 E0= -.35734673E+03  d E =-.350899E-61
    E0 / atoms = -357.34673 / 30 = -11.91156 eV
polymorph F2, state F2-1, 60 atoms: 1 F= -.71469027E+03 E0= -.71469027E+03  d E =-.225383E-24
    E0 / atoms = -714.69027 / 60 = -11.91150 eV
polymorph F2, state F2-8, 60 atoms: 1 F= -.71462786E+03 E0= -.71462786E+03  d E =-.216520E-13
    E0 / atoms = -714.62786 / 60 = -11.91046 eV
polymorph F2, state F2-23, 60 atoms: 1 F= -.71459672E+03 E0= -.71459672E+03  d E =-.353261E-14
    E0 / atoms = -714.59672 / 60 = -11.90995 eV
polymorph F2, state F2-58, 60 atoms: 1 F= -.71458522E+03 E0= -.71458522E+03  d E =-.661350E-14
    E0 / atoms = -714.58522 / 60 = -11.90975 eV
polymorph F3, state F3-1, 30 atoms: 1 F= -.35719468E+03 E0= -.35719468E+03  d E =-.905826E-21
    E0 / atoms = -357.19468 / 30 = -11.90649 eV
polymorph S274, state S274, 30 atoms: 1 F= -.35714471E+03 E0= -.35714471E+03  d E =-.276648E-34
    E0 / atoms = -357.14471 / 30 = -11.90482 eV
polymorph S274, state S279, 30 atoms: 1 F= -.35713909E+03 E0= -.35713909E+03  d E =-.266671E-23
    E0 / atoms = -357.13909 / 30 = -11.90464 eV
polymorph S544, state S544, 30 atoms: 1 F= -.35713884E+03 E0= -.35713884E+03  d E =-.445014E-22
    E0 / atoms = -357.13884 / 30 = -11.90463 eV
polymorph S742, state S742, 30 atoms: 1 F= -.35709086E+03 E0= -.35709086E+03  d E =-.368917E-22
    E0 / atoms = -357.09086 / 30 = -11.90303 eV
polymorph F3, state F3-2, 30 atoms: 1 F= -.35708676E+03 E0= -.35708676E+03  d E =-.179894E-18
    E0 / atoms = -357.08676 / 30 = -11.90289 eV
polymorph F3, state F3-3, 30 atoms: 1 F= -.35708026E+03 E0= -.35708026E+03  d E =-.126131E-15
    E0 / atoms = -357.08026 / 30 = -11.90268 eV
polymorph S574, state S574, 30 atoms: 1 F= -.35706980E+03 E0= -.35706980E+03  d E =-.199219E-75
    E0 / atoms = -357.06980 / 30 = -11.90233 eV
polymorph S1584, state S1584, 15 atoms: 1 F= -.17851851E+03 E0= -.17851851E+03  d E =-.607237E-25
    E0 / atoms = -178.51851 / 15 = -11.90123 eV
polymorph S751, state S716, 30 atoms: 1 F= -.35703562E+03 E0= -.35703562E+03  d E =-.314828E-60
    E0 / atoms = -357.03562 / 30 = -11.90119 eV
polymorph S751, state S751, 30 atoms: 1 F= -.35703232E+03 E0= -.35703232E+03  d E =-.292525E-43
    E0 / atoms = -357.03232 / 30 = -11.90108 eV
polymorph S746, state S746, 45 atoms: 1 F= -.53552774E+03 E0= -.53552774E+03  d E =-.138956E-20
    E0 / atoms = -535.52774 / 45 = -11.90062 eV
polymorph S1602, state S1602, 30 atoms: 1 F= -.35673495E+03 E0= -.35673495E+03  d E =-.278376E-47
    E0 / atoms = -356.73495 / 30 = -11.89117 eV
polymorph S1754, state S1754, 15 atoms: 1 F= -.17819630E+03 E0= -.17819630E+03  d E =-.110750E-22
    E0 / atoms = -178.19630 / 15 = -11.87975 eV
polymorph F1, state F1-SQS, 30 atoms: 1 F= -.35618397E+03 E0= -.35618397E+03  d E =-.224231E-16
    E0 / atoms = -356.18397 / 30 = -11.87280 eV
The same for the competing phases that are in no reaction up to 1200 K:
FK, 2 atoms: 1 F= -.16901951E+02 E0= -.16901951E+02  d E =-.609812E-15
    E0 / atoms = -16.90195 / 2 = -8.45098 eV
FRb (a lone molecule), 2 atoms: 1 F= -.22124739E+02 E0= -.22124739E+02  d E =-.128189E-21
    E0 / atoms = -22.12474 / 2 = -11.06237 eV

VASP's OSZICAR for state F1-1:
       N       E                     dE             d eps       ncg     rms          rms(c)
DAV:   1    -0.357604550088E+03   -0.35760E+03   -0.11905E+01 13392   0.326E+01    0.712E+01
DAV:   2    -0.357417811547E+03    0.18674E+00   -0.19035E+00 14136   0.193E+01    0.476E+01
DAV:   3    -0.357466818526E+03   -0.49007E-01   -0.73601E-01 14240   0.793E+00    0.111E+01
DAV:   4    -0.357442927138E+03    0.23891E-01   -0.24084E-01 14184   0.714E+00    0.901E+00
DAV:   5    -0.357448024629E+03   -0.50975E-02   -0.64205E-02 14240   0.173E+00    0.725E+00
DAV:   6    -0.357447968333E+03    0.56295E-04   -0.16381E-02 14240   0.134E+00    0.374E+00
DAV:   7    -0.357448154797E+03   -0.18646E-03   -0.70482E-03 14112   0.660E-01    0.621E-01
DAV:   8    -0.357447793310E+03    0.36149E-03   -0.26372E-03 14240   0.589E-01    0.128E+00
DAV:   9    -0.357447689813E+03    0.10350E-03   -0.19929E-03 14240   0.391E-01    0.302E-01
DAV:  10    -0.357447726247E+03   -0.36434E-04   -0.95243E-04 14240   0.238E-01    0.500E-01
DAV:  11    -0.357447761050E+03   -0.34803E-04   -0.63073E-04 14240   0.191E-01    0.330E-02
DAV:  12    -0.357447788331E+03   -0.27280E-04   -0.35807E-04 11760   0.129E-01    0.460E-02
DAV:  13    -0.357447812428E+03   -0.24097E-04   -0.20103E-04  9160   0.920E-02    0.329E-02
DAV:  14    -0.357447828693E+03   -0.16265E-04   -0.12752E-04  8264   0.755E-02    0.673E-03
DAV:  15    -0.357447837249E+03   -0.85564E-05   -0.81423E-05  7840   0.595E-02
   1 F= -.35744784E+03 E0= -.35744784E+03  d E =-.112130E-45

VASP's OUTCAR for state F1-1, positions and forces, with the atoms in the order F F F F F F F F F F F F F F F F F F K K Rb Rb Ag Ag Sn Sn Sn Sn Sn Sn:
 POSITION                                       TOTAL-FORCE (eV/Angst)
 -----------------------------------------------------------------------------------
      5.10108      5.90420      8.84232         0.002798      0.013899      0.006809
      8.97762      6.11200      5.28331         0.002469     -0.007322     -0.013442
      3.62027      7.34545      6.90703        -0.006144     -0.010274      0.009144
      1.80182      3.57078      4.61000         0.007940      0.002484      0.008768
      4.00519      5.41386      4.52072        -0.001919     -0.008378      0.008441
      7.63198      5.47025      1.80834        -0.004252      0.002139     -0.010927
      7.92603      2.90194      1.19212         0.005679     -0.004454      0.010147
      3.34988      7.62535      9.95125         0.001969      0.006085     -0.006309
      5.43866      3.58786      1.83424         0.006277      0.009577      0.001095
      8.00099      2.80477      8.27381        -0.009994      0.001390     -0.006173
      4.31622      2.97041      5.52918         0.000785     -0.005111     -0.002140
      7.01828      5.03880      7.13383        -0.007732     -0.000240      0.004677
      6.70214      7.31150      4.63784         0.005491      0.005807      0.005483
      6.49803      1.74799      4.61230        -0.007616      0.001028      0.006560
      2.74120      1.68858      1.91084        -0.003173     -0.006799     -0.004979
      5.08077      6.06689      0.92596         0.002174     -0.006996     -0.000735
      7.19980      4.69532     10.20721         0.010902     -0.000147     -0.006803
      2.95021      7.28464      1.96638         0.009254      0.001139     -0.007617
      5.22767      1.06861      2.29077         0.000764      0.000094      0.000432
      4.22270      7.95747      4.26236         0.001665     -0.000699      0.001365
      2.82626      4.50145      2.08220         0.001777     -0.000711     -0.002440
      6.61963      4.51193      4.32594        -0.000971     -0.000967      0.002092
      2.95780      4.23026      8.56799         0.013888     -0.021447     -0.001741
      7.30672      8.69588      8.54841        -0.002437      0.005277      0.002863
      4.62805      8.01970      8.49154        -0.008853      0.015071     -0.002431
      6.60407      4.42435      0.43258        -0.003991     -0.018973      0.002338
      2.89819      4.57744      5.94865        -0.008568      0.014722     -0.009363
      6.20758      4.00845      8.61826        -0.010354      0.009913      0.001522
      1.41692      1.07178      0.54015        -0.008768      0.014633      0.005958
      8.03146      7.89550      6.02726         0.010939     -0.010739     -0.002594
 -----------------------------------------------------------------------------------
    total drift:                                0.000185      0.006805     -0.003779
